# HSE06 under pressure for S2: KLuBr4

Its self-consistent runs, the preliminary ones and those for corrections included. Energies and band edges depend on the cutoff and k-points, and different programs and functionals share no zero. A gap that is reported also takes in k-points off these meshes
| Program | Functional | Cutoff (eV) | Cell | Å³/atom | k-points | Energy (eV) | Band edges on its mesh (eV) | Pressure (GPa) | Largest force (eV/Å) |
| --- | --- | --- | --- | --- | --- | --- | --- | --- | --- |
| Our DFT code | r2scan+rvv10 | 500 | K4Lu4Br16 | 33.691 | 21 | −109843.32652 | 2.3461 7.0543 | −0.077 | 0.0001 |
| Our DFT code | r2scan+rvv10 | 500 | K4Lu4Br16 | 34.030 | 21 | −109843.31891 | 2.2480 6.9713 | −0.206 | 0.0014 |
| Our DFT code | r2scan+rvv10 | 500 | K4Lu4Br16 | 34.030 | 21 | −109843.31551 | 2.2515 6.9762 | −0.220 | 0.0010 |
| Our DFT code | r2scan+rvv10 | 500 | K4Lu4Br16 | 34.030 | 21 | −109843.31489 | 2.2298 6.9859 | −0.210 | 0.0019 |
| Our DFT code | r2scan+rvv10 | 500 | K4Lu4Br16 | 33.691 | 21 | −109843.32257 | 2.3294 7.0523 | −0.039 | 0.0003 |
| Our DFT code | r2scan+rvv10 | 500 | K4Lu4Br16 | 33.024 | 21 | −109843.32017 | 2.5655 7.2107 | 0.210 | 0.0013 |
| Our DFT code | r2scan+rvv10 | 500 | K4Lu4Br16 | 34.372 | 21 | −109843.30581 | 2.1332 6.9004 | −0.326 | 0.0020 |
| Our DFT code | hse06 | 500 | K4Lu4Br16 | 33.691 | 4 | −109690.78466 | 1.9280 7.4397 |  |  |
| Our DFT code | r2scan+rvv10 | 500 | K4Lu4Br16 | 33.024 | 8 | −109843.32008 | 2.5656 7.2102 |  |  |
| Our DFT code | r2scan+rvv10 | 500 | K4Lu4Br16 | 33.691 | 6 | −109843.32625 | 2.3461 7.0620 |  |  |
| Our DFT code | r2scan+rvv10 | 500 | K4Lu4Br16 | 34.372 | 6 | −109843.30561 | 2.1333 6.9035 |  |  |
| Our DFT code | hse06 | 500 | K4Lu4Br16 | 33.024 | 4 | −109690.65752 | 2.1415 7.6184 |  |  |
| Our DFT code | hse06 | 500 | K4Lu4Br16 | 33.691 | 4 | −109690.78481 | 1.9211 7.4534 |  |  |
| Our DFT code | hse06 | 500 | K4Lu4Br16 | 34.372 | 4 | −109690.88479 | 1.7073 7.2917 |  |  |
